# A search under pressure: Al5N3P2O12

DFT here is VASP in r²SCAN+rVV10.

P1 at 5 GPa, as DFT relaxed it:
P1; a 4.869, b 9.539, c 10.989, α 67.0, β 87.2, γ 82.6
Al 0.908 0.037 0.113
Al 0.990 0.200 0.317
Al 0.476 0.281 0.184
Al 0.551 0.951 0.384
Al 0.565 0.694 0.675
Al 0.915 0.529 0.120
Al 0.981 0.701 0.320
Al 0.463 0.784 0.182
Al 0.584 0.470 0.364
Al 0.585 0.351 0.686
P 0.406 0.656 0.969
P 0.055 0.802 0.502
P 0.394 0.154 0.970
P 0.074 0.331 0.533
N 0.929 0.922 0.875
N 0.995 0.936 0.774
N 0.540 0.063 0.596
N 0.475 0.022 0.700
N 0.063 0.468 0.838
N 0.874 0.411 0.861
O 0.405 0.275 0.024
O 0.814 0.161 0.192
O 0.328 0.106 0.300
O 0.494 0.707 0.825
O 0.108 0.623 0.981
O 0.585 0.006 0.060
O 0.883 0.970 0.437
O 0.355 0.842 0.536
O 0.910 0.735 0.637
O 0.140 0.372 0.205
O 0.653 0.323 0.310
O 0.067 0.214 0.475
O 0.438 0.778 0.020
O 0.788 0.634 0.214
O 0.312 0.610 0.303
O 0.498 0.205 0.828
O 0.103 0.114 0.970
O 0.599 0.506 0.054
O 0.888 0.485 0.451
O 0.381 0.363 0.538
O 0.940 0.283 0.669
O 0.118 0.871 0.200
O 0.640 0.815 0.315
O 0.502 0.537 0.655
Al has 3 to 6 P/O at 1.67–2.59 Å; N has 5 or 8 P/O at 2.57–3.72 Å (unbonded contacts); N–N contacts of 1.10 Å; P–O contacts of 1.49–1.65 Å.

VASP's OSZICAR for P1 at 5 GPa, and the stress from its OUTCAR, to which the script adds a correction for the finite basis (the Pulay stress):
       N       E                     dE             d eps       ncg     rms          rms(c)
DAV:   1    -0.405136147734E+03   -0.40514E+03   -0.83788E+00 10728   0.178E+01    0.484E+00
DAV:   2    -0.405138996078E+03   -0.28483E-02   -0.68954E-01 11512   0.461E+00    0.456E+00
DAV:   3    -0.405122495776E+03    0.16500E-01   -0.68470E-02 11992   0.182E+00    0.271E+00
DAV:   4    -0.405114964827E+03    0.75309E-02   -0.19860E-02 11792   0.128E+00    0.175E-01
DAV:   5    -0.405115660494E+03   -0.69567E-03   -0.12455E-02 11432   0.610E-01    0.150E-01
DAV:   6    -0.405115075100E+03    0.58539E-03   -0.15055E-03 11664   0.170E-01    0.111E-01
DAV:   7    -0.405115058994E+03    0.16105E-04   -0.15803E-04 11752   0.824E-02    0.383E-02
DAV:   8    -0.405114965518E+03    0.93476E-04   -0.10557E-04 10872   0.106E-01    0.388E-02
DAV:   9    -0.405114981482E+03   -0.15963E-04   -0.11321E-04 10600   0.451E-02    0.205E-02
DAV:  10    -0.405114985903E+03   -0.44215E-05   -0.79711E-06  5512   0.174E-02
   1 F= -.40511499E+03 E0= -.40511499E+03  d E =-.838303E-20
  in kB      47.89261    47.86183    47.63753     0.03242    -0.01364     0.04786
  external pressure =       47.80 kB  Pullay stress =        0.00 kB

P2 at 5 GPa, as DFT relaxed it:
P1; a 4.876, b 9.526, c 11.025, α 66.7, β 87.2, γ 82.7
Al 0.913 0.038 0.115
Al 0.993 0.200 0.317
Al 0.478 0.283 0.183
Al 0.557 0.951 0.384
Al 0.575 0.696 0.679
Al 0.916 0.531 0.117
Al 0.983 0.701 0.321
Al 0.464 0.787 0.183
Al 0.588 0.473 0.360
Al 0.579 0.350 0.685
P 0.403 0.659 0.970
P 0.061 0.802 0.505
P 0.402 0.154 0.971
P 0.071 0.331 0.533
N 0.924 0.925 0.876
N 0.992 0.939 0.777
N 0.548 0.066 0.595
N 0.472 0.025 0.697
N 0.035 0.443 0.800
N 0.931 0.419 0.895
O 0.417 0.278 0.022
O 0.815 0.161 0.193
O 0.330 0.106 0.299
O 0.501 0.711 0.828
O 0.106 0.624 0.976
O 0.590 0.005 0.064
O 0.889 0.970 0.437
O 0.363 0.841 0.537
O 0.918 0.740 0.641
O 0.139 0.373 0.203
O 0.653 0.322 0.312
O 0.079 0.217 0.471
O 0.426 0.782 0.021
O 0.791 0.635 0.213
O 0.314 0.610 0.303
O 0.508 0.203 0.831
O 0.110 0.114 0.973
O 0.591 0.510 0.058
O 0.885 0.486 0.451
O 0.373 0.367 0.542
O 0.927 0.275 0.666
O 0.121 0.872 0.203
O 0.643 0.814 0.317
O 0.522 0.533 0.668
Al has 3 to 6 O at 1.66–2.17 Å; N has 5 or 6 P/O at 2.66–3.70 Å (unbonded contacts); N–N contacts of 1.10 Å; P–O contacts of 1.49–1.65 Å.

VASP's OSZICAR for P2 at 5 GPa, and the stress from its OUTCAR, to which the script adds a correction for the finite basis (the Pulay stress):
       N       E                     dE             d eps       ncg     rms          rms(c)
DAV:   1    -0.405096570961E+03   -0.40510E+03   -0.83887E+00 10568   0.178E+01    0.485E+00
DAV:   2    -0.405098798440E+03   -0.22275E-02   -0.68462E-01 11496   0.460E+00    0.456E+00
DAV:   3    -0.405082149708E+03    0.16649E-01   -0.67720E-02 11968   0.181E+00    0.269E+00
DAV:   4    -0.405074500036E+03    0.76497E-02   -0.19961E-02 11784   0.129E+00    0.193E-01
DAV:   5    -0.405075268037E+03   -0.76800E-03   -0.12910E-02 11376   0.634E-01    0.156E-01
DAV:   6    -0.405074669339E+03    0.59870E-03   -0.14571E-03 11592   0.164E-01    0.108E-01
DAV:   7    -0.405074639467E+03    0.29872E-04   -0.14980E-04 11536   0.786E-02    0.370E-02
DAV:   8    -0.405074552479E+03    0.86988E-04   -0.10519E-04 10880   0.105E-01    0.360E-02
DAV:   9    -0.405074566668E+03   -0.14190E-04   -0.11609E-04 10632   0.463E-02    0.220E-02
DAV:  10    -0.405074570551E+03   -0.38830E-05   -0.78599E-06  5520   0.162E-02
   1 F= -.40507457E+03 E0= -.40507457E+03  d E =-.103057E-22
  in kB      47.97364    48.09793    48.02661    -0.05898    -0.13972     0.05515
  external pressure =       48.03 kB  Pullay stress =        0.00 kB

P3 at 5 GPa, as DFT relaxed it:
P1; a 4.831, b 9.549, c 11.174, α 64.8, β 88.7, γ 83.6
Al 0.066 0.858 0.098
Al 0.020 0.489 0.325
Al 0.535 0.541 0.181
Al 0.410 0.688 0.351
Al 0.430 0.630 0.679
Al 0.091 0.353 0.121
Al 0.033 0.996 0.313
Al 0.539 0.046 0.177
Al 0.442 0.182 0.359
Al 0.467 0.968 0.689
P 0.586 0.373 0.969
P 0.933 0.667 0.524
P 0.642 0.866 0.985
P 0.966 0.145 0.536
N 0.010 0.142 0.887
N 0.005 0.258 0.805
N 0.448 0.339 0.597
N 0.496 0.282 0.704
N 0.110 0.766 0.868
N 0.990 0.680 0.859
O 0.576 0.700 0.020
O 0.204 0.664 0.207
O 0.688 0.606 0.299
O 0.507 0.470 0.826
O 0.894 0.378 0.987
O 0.403 0.934 0.055
O 0.114 0.594 0.442
O 0.631 0.617 0.539
O 0.083 0.601 0.658
O 0.878 0.439 0.200
O 0.363 0.381 0.311
O 0.941 0.319 0.478
O 0.524 0.207 0.011
O 0.228 0.162 0.215
O 0.711 0.119 0.286
O 0.598 0.963 0.834
O 0.490 0.802 0.672
O 0.407 0.440 0.057
O 0.150 0.083 0.449
O 0.664 0.095 0.543
O 0.118 0.065 0.670
O 0.888 0.952 0.183
O 0.373 0.885 0.310
O 0.918 0.840 0.458
Al has 4 to 6 P/O at 1.66–2.41 Å; N has 2 to 10 P/O at 2.67–4.08 Å (unbonded contacts); N–N contacts of 1.10 Å; P–O contacts of 1.49–1.60 Å.

VASP's OSZICAR for P3 at 5 GPa, and the stress from its OUTCAR, to which the script adds a correction for the finite basis (the Pulay stress):
       N       E                     dE             d eps       ncg     rms          rms(c)
DAV:   1    -0.404909344696E+03   -0.40491E+03   -0.84070E+00 10744   0.177E+01    0.481E+00
DAV:   2    -0.404912751185E+03   -0.34065E-02   -0.68741E-01 11456   0.457E+00    0.453E+00
DAV:   3    -0.404895082573E+03    0.17669E-01   -0.64669E-02 11984   0.181E+00    0.270E+00
DAV:   4    -0.404887310519E+03    0.77721E-02   -0.20822E-02 11728   0.130E+00    0.181E-01
DAV:   5    -0.404888089555E+03   -0.77904E-03   -0.13264E-02 11272   0.637E-01    0.156E-01
DAV:   6    -0.404887508843E+03    0.58071E-03   -0.15259E-03 11576   0.166E-01    0.106E-01
DAV:   7    -0.404887474166E+03    0.34677E-04   -0.14506E-04 11664   0.773E-02    0.388E-02
DAV:   8    -0.404887387509E+03    0.86657E-04   -0.10305E-04 10632   0.109E-01    0.368E-02
DAV:   9    -0.404887402541E+03   -0.15032E-04   -0.11489E-04 10736   0.492E-02    0.208E-02
DAV:  10    -0.404887405340E+03   -0.27992E-05   -0.74375E-06  5520   0.153E-02
   1 F= -.40488741E+03 E0= -.40488741E+03  d E =-.629245E-19
  in kB      47.65058    47.65445    47.51873    -0.02058    -0.03475     0.08584
  external pressure =       47.61 kB  Pullay stress =        0.00 kB

N at 5 GPa, as DFT relaxed it:
R-3c; a 8.154, b 8.154, c 11.343, α 90.0, β 90.0, γ 120.0
N 36f 0.458 0.393 0.114
N 12c 0.333 0.667 0.618
N has 1 neighbours at 1.09–1.10 Å.

VASP's OSZICAR for N at 5 GPa, and the stress from its OUTCAR, to which the script adds a correction for the finite basis (the Pulay stress):
       N       E                     dE             d eps       ncg     rms          rms(c)
DAV:   1    -0.143408154510E+03   -0.14341E+03   -0.27973E+00  4764   0.215E+01    0.131E+00
DAV:   2    -0.143397394269E+03    0.10760E-01   -0.83026E-02  5096   0.192E+00    0.697E-01
DAV:   3    -0.143395750623E+03    0.16436E-02   -0.16939E-02  6016   0.953E-01    0.140E-01
DAV:   4    -0.143395791971E+03   -0.41348E-04   -0.42723E-04  5784   0.162E-01    0.556E-02
DAV:   5    -0.143395798935E+03   -0.69637E-05   -0.55745E-05  5280   0.426E-02    0.681E-03
DAV:   6    -0.143395798660E+03    0.27533E-06   -0.18362E-06  2456   0.148E-02
   1 F= -.14339580E+03 E0= -.14339580E+03  d E =-.247246E-12
  in kB      45.71128    45.71128    46.02862     0.00000    -0.00000     0.00000
  external pressure =       45.82 kB  Pullay stress =        0.00 kB

AlPO4 at 5 GPa, as DFT relaxed it:
Cmcm; a 5.075, b 7.435, c 5.852, α 90.0, β 90.0, γ 90.0
Al 4b 0.500 0.000 0.000
P 4c 0.500 0.351 0.750
O 8g 0.750 0.025 0.250
O 8f 0.500 0.759 0.465
Al has 6 O at 1.80–1.95 Å; P–O contacts of 1.50–1.57 Å.

VASP's OSZICAR for AlPO4 at 5 GPa, and the stress from its OUTCAR, to which the script adds a correction for the finite basis (the Pulay stress):
       N       E                     dE             d eps       ncg     rms          rms(c)
DAV:   1    -0.111526015659E+03   -0.11153E+03   -0.24488E+00  5536   0.173E+01    0.227E+00
DAV:   2    -0.111521273596E+03    0.47421E-02   -0.93726E-02  6136   0.264E+00    0.182E+00
DAV:   3    -0.111520536717E+03    0.73688E-03   -0.35875E-02  6544   0.116E+00    0.332E-01
DAV:   4    -0.111519207423E+03    0.13293E-02   -0.49974E-03  6264   0.766E-01    0.234E-01
DAV:   5    -0.111519303726E+03   -0.96303E-04   -0.60771E-04  6128   0.177E-01    0.600E-02
DAV:   6    -0.111519284511E+03    0.19215E-04   -0.11666E-04  6496   0.131E-01    0.414E-02
DAV:   7    -0.111519289819E+03   -0.53076E-05   -0.10501E-05  4232   0.362E-02    0.703E-03
DAV:   8    -0.111519289221E+03    0.59753E-06   -0.18308E-06  3432   0.147E-02
   1 F= -.11151929E+03 E0= -.11151929E+03  d E =-.202785E-28
  in kB      47.78171    47.61078    46.54996     0.00000     0.00000     0.00000
  external pressure =       47.31 kB  Pullay stress =        0.00 kB

Al2O3 at 5 GPa, as DFT relaxed it:
R-3c; a 4.722, b 4.722, c 12.879, α 90.0, β 90.0, γ 120.0
Al 12c 0.333 0.667 0.315
O 18e 0.360 0.333 0.083
Al has 6 O at 1.84–1.95 Å.

VASP's OSZICAR for Al2O3 at 5 GPa, and the stress from its OUTCAR, to which the script adds a correction for the finite basis (the Pulay stress):
       N       E                     dE             d eps       ncg     rms          rms(c)
DAV:   1    -0.951020907862E+02   -0.95102E+02   -0.14327E+00  3392   0.103E+01    0.208E+00
DAV:   2    -0.950835725015E+02    0.18518E-01   -0.90675E-02  4352   0.312E+00    0.210E+00
DAV:   3    -0.950818624441E+02    0.17101E-02   -0.15204E-02  4336   0.874E-01    0.112E+00
DAV:   4    -0.950826445260E+02   -0.78208E-03   -0.25942E-03  4128   0.684E-01    0.422E-01
DAV:   5    -0.950825941380E+02    0.50388E-04   -0.86142E-04  4200   0.224E-01    0.243E-02
DAV:   6    -0.950826013042E+02   -0.71662E-05   -0.74406E-05  4296   0.727E-02    0.259E-02
DAV:   7    -0.950826177740E+02   -0.16470E-04   -0.30265E-06  2544   0.280E-02    0.480E-03
DAV:   8    -0.950826142570E+02    0.35169E-05   -0.14386E-06  2048   0.101E-02    0.227E-03
DAV:   9    -0.950826146802E+02   -0.42314E-06   -0.31740E-07  2048   0.920E-03
   1 F= -.95082615E+02 E0= -.95082615E+02  d E =-.108967E-17
  in kB      47.97837    47.97837    47.74468     0.00000     0.00000    -0.00000
  external pressure =       47.90 kB  Pullay stress =        0.00 kB

P3N5 at 5 GPa, as DFT relaxed it:
Imm2; a 2.602, b 12.705, c 4.311, α 90.0, β 90.0, γ 90.0
P 4d 0.500 0.819 0.947
P 2a 0.000 0.000 0.319
N 4d 0.500 0.721 0.212
N 4d 0.000 0.896 0.088
N 2b 0.500 0.000 0.524
N has 2 or 3 P at 1.57–1.73 Å.

VASP's OSZICAR for P3N5 at 5 GPa, and the stress from its OUTCAR, to which the script adds a correction for the finite basis (the Pulay stress):
       N       E                     dE             d eps       ncg     rms          rms(c)
DAV:   1    -0.746864691544E+02   -0.74686E+02   -0.17649E+00 11208   0.149E+01    0.198E+00
DAV:   2    -0.746835502976E+02    0.29189E-02   -0.46127E-02 10448   0.187E+00    0.134E+00
DAV:   3    -0.746838703322E+02   -0.32003E-03   -0.21348E-02 10080   0.980E-01    0.184E-01
DAV:   4    -0.746832239077E+02    0.64642E-03   -0.26330E-03 11528   0.519E-01    0.141E-01
DAV:   5    -0.746832554313E+02   -0.31524E-04   -0.24299E-04  9992   0.104E-01    0.389E-02
DAV:   6    -0.746832535961E+02    0.18352E-05   -0.38559E-05 11712   0.711E-02    0.269E-02
DAV:   7    -0.746832544168E+02   -0.82076E-06   -0.43334E-06  7496   0.238E-02
   1 F= -.74683254E+02 E0= -.74683254E+02  d E =-.631794E-20
  in kB      46.45928    46.19488    46.64469     0.00000     0.00000     0.00000
  external pressure =       46.43 kB  Pullay stress =        0.00 kB
